# Local structure and the atoms' vibrations: RbVPo3, polymorph S1

The nominal charges in RbVPo3 are Rb +1, V +5 and Po -2.

Local structure and the atoms' vibrations of polymorph S1: near contacts, from PET-MAD's harmonic phonons
| Pair | Contacts in the primitive cell | Mean length (Å) | Static variance (Å²) | Thermal σ² at 20 K (Å²) | At 300 K | Range of lengths (Å) | Range of σ² at 300 K |
| --- | --- | --- | --- | --- | --- | --- | --- |
| V–V from 3.11 Å | 1 | 3.106 | 0.0000 | 0.0032 | 0.0093 | 3.106 to 3.106 | 0.0093 to 0.0093 |
| V–V from 3.98 Å | 1 | 3.979 | 0.0000 | 0.0047 | 0.0232 | 3.979 to 3.979 | 0.0232 to 0.0232 |
| Rb–V from 4.32 Å | 2 | 4.321 | 0.0000 | 0.0060 | 0.0433 | 4.321 to 4.321 | 0.0430 to 0.0436 |
| Rb–V from 4.69 Å | 2 | 4.691 | 0.0000 | 0.0058 | 0.0383 | 4.686 to 4.696 | 0.0377 to 0.0389 |
| Rb–V from 5.01 Å | 2 | 5.018 | 0.0000 | 0.0081 | 0.0683 | 5.012 to 5.023 | 0.0678 to 0.0687 |
| V–Po | 10 | 2.714 | 0.0118 | 0.0021 | 0.0057 | 2.589 to 2.916 | 0.0034 to 0.0105 |
| Rb–Po | 20 | 4.031 | 0.0335 | 0.0057 | 0.0476 | 3.737 to 4.336 | 0.0237 to 0.0696 |
| Po–Po from 3.10 Å | 1 | 3.103 | 0.0000 | 0.0017 | 0.0082 | 3.103 to 3.103 | 0.0082 to 0.0082 |
| Po–Po from 3.36 Å | 2 | 3.365 | 0.0001 | 0.0024 | 0.0159 | 3.357 to 3.373 | 0.0159 to 0.0159 |

The atoms' vibrations in S1, where β is the reduced partition function ratio for a nominal isotope one unit heavier than the element's mean mass
| Element | Kinetic energy at 300 K (meV) | Mean force constant (N/m) | 1000 ln β per mass unit at 300 K | At 600 K |
| --- | --- | --- | --- | --- |
| V | 42.62 | 159 | 2.86 | 0.73 |
| Rb | 39.02 | 16 | 0.11 | 0.03 |
| Po | 39.27 | 83 | not calculated | not calculated |

Limits and warnings
The motion is harmonic, so the peaks are symmetric. These values have no error bar of their own. In a shaken cell the potential's harmonic forces are 0.96 times r²SCAN+rVV10's, and σ² goes as the inverse square root of that ratio when cold and as its inverse when hot.
As relaxed in the potential, S1 has only the symmetry P1 within the tolerance used, so tensors' entries that DFT's P-1 forbids, and small differences between its equal sites, shouldn't be trusted. This potential isn't exactly invariant under rotation, so that need not be a real distortion.
For Rb in S1 49% of the rms force isn't harmonic at 600 K, so that element's motion is rough from there.
No separate long-range electric term is added to the phonons, so the splitting of longitudinal from transverse optical modes is missing at Γ and rough near it.
No neutron scattering length is tabulated for Po in pymatgen, so no G(r) is given for neutrons.

Potential
The potential here is PET-MAD (pet-mad-s v1.6.0), an open one that learned r²SCAN and covers these elements. It has no spin–orbit coupling, and no bar covers that. Po is given a mass of 208.98, and the heat and damage of radioactive decay are left out.

Wall time and hardware
The phonons and the pair distributions, in PET-MAD, for S1 (10 atoms in the cell): 150 s on 60 CPU cores, of which the potential used 32.
